# Tests for magnetic moments: RbYbAu3

The nominal charges in RbYbAu3 are Rb +1, Yb +2 and Au -1.

Our DFT code, spin-polarised r²SCAN, polymorph S2 (state S9), seeded moments: parallel (some lines and columns)
Crystal: 10 atoms, lattice volume = 302.735 Å³
Starting moments: Σ|m| = 10 μB on 10 of 10 sites
SCF iter   1: F=-113058.135837 eV  dr2=1.17e2  M=2.002 μB ∫|m|=2.167 μB
SCF iter   2: F=-113150.327629 eV  dr2=7.22e0  M=0.671 μB ∫|m|=1.039 μB
SCF iter  15: F=-113154.950549 eV  dr2=5.43e-2  M=0.667 μB ∫|m|=0.692 μB
SCF iter  28: F=-113155.003481 eV  dr2=2.00e-8  M=0.666 μB ∫|m|=0.681 μB
SCF converged after 28 iterations
Magnetization: 0.6665 μB (90.3332 up, 89.6668 down)
Absolute magnetization: 0.6814 μB (∫|ρ↑−ρ↓|, with the PAW one-centre terms)
E sigma→0 (E₀):  -113155.003264 eV

Our DFT code, spin-polarised r²SCAN, polymorph S2 (state S9), seeded moments: opposed 1 (some lines and columns)
Crystal: 10 atoms, lattice volume = 302.735 Å³
Starting moments: Σ|m| = 10 μB on 10 of 10 sites
SCF iter   1: F=-113054.291431 eV  dr2=1.20e2  M=-0.000 μB ∫|m|=1.535 μB
SCF iter   2: F=-113149.698151 eV  dr2=7.38e0  M=0.000 μB ∫|m|=1.001 μB
SCF iter  25: F=-113154.995559 eV  dr2=7.95e-3  M=0.666 μB ∫|m|=0.675 μB
SCF iter  49: F=-113155.003475 eV  dr2=3.58e-9  M=0.666 μB ∫|m|=0.681 μB
SCF converged after 49 iterations
Magnetization: 0.6665 μB (90.3332 up, 89.6668 down)
Absolute magnetization: 0.6817 μB (∫|ρ↑−ρ↓|, with the PAW one-centre terms)
E sigma→0 (E₀):  -113155.003260 eV

Our DFT code, spin-polarised r²SCAN, polymorph S2 (state S9), seeded moments: opposed 2 (some lines and columns)
Crystal: 10 atoms, lattice volume = 302.735 Å³
Starting moments: Σ|m| = 10 μB on 10 of 10 sites
SCF iter   1: F=-113051.573862 eV  dr2=1.23e2  M=0.520 μB ∫|m|=1.785 μB
SCF iter   2: F=-113130.863045 eV  dr2=2.71e1  M=-0.655 μB ∫|m|=1.494 μB
SCF iter  19: F=-113154.954885 eV  dr2=3.90e-2  M=-0.667 μB ∫|m|=0.720 μB
SCF iter  37: F=-113155.003477 eV  dr2=1.72e-9  M=-0.666 μB ∫|m|=0.681 μB
SCF converged after 37 iterations
Magnetization: -0.6665 μB (89.6668 up, 90.3332 down)
Absolute magnetization: 0.6815 μB (∫|ρ↑−ρ↓|, with the PAW one-centre terms)
E sigma→0 (E₀):  -113155.003262 eV

Fixed total moments in r²SCAN, polymorph S2 (state S9). The parallel start kept small moments, so its end isn't the state with M = 0
M (μB a cell)  E (eV)         above that end (meV a cell)
0.25           -113154.97118  32.09
0.5            -113154.99048  12.79
1.0            -113154.97081  32.45
2.0            -113154.83537  167.90
4.0            -113153.68026  1323.00

Our DFT code, spin-polarised r²SCAN, polymorph S17, seeded moments: parallel (some lines and columns)
Crystal: 10 atoms, lattice volume = 306.284 Å³
Starting moments: Σ|m| = 10 μB on 10 of 10 sites
SCF iter   1: F=-113060.378927 eV  dr2=1.14e2  M=1.990 μB ∫|m|=2.155 μB
SCF iter   2: F=-113132.646141 eV  dr2=2.63e1  M=0.667 μB ∫|m|=1.189 μB
SCF iter  15: F=-113154.885021 eV  dr2=1.30e-1  M=0.666 μB ∫|m|=0.754 μB
SCF iter  29: F=-113155.007222 eV  dr2=3.85e-8  M=0.666 μB ∫|m|=0.678 μB
SCF converged after 29 iterations
Magnetization: 0.6665 μB (90.3332 up, 89.6668 down)
Absolute magnetization: 0.6790 μB (∫|ρ↑−ρ↓|, with the PAW one-centre terms)
E sigma→0 (E₀):  -113155.007034 eV

Our DFT code, spin-polarised r²SCAN, polymorph S17, seeded moments: opposed 1 (some lines and columns)
Crystal: 10 atoms, lattice volume = 306.284 Å³
Starting moments: Σ|m| = 10 μB on 10 of 10 sites
SCF iter   1: F=-113056.386169 eV  dr2=1.18e2  M=0.000 μB ∫|m|=1.531 μB
SCF iter   2: F=-113127.181119 eV  dr2=3.71e1  M=0.000 μB ∫|m|=1.069 μB
SCF iter  46: F=-113154.262132 eV  dr2=6.78e-1  M=-0.664 μB ∫|m|=0.707 μB
SCF iter  90: F=-113155.007212 eV  dr2=3.75e-8  M=-0.666 μB ∫|m|=0.679 μB
SCF converged after 90 iterations
Magnetization: -0.6665 μB (89.6668 up, 90.3332 down)
Absolute magnetization: 0.6793 μB (∫|ρ↑−ρ↓|, with the PAW one-centre terms)
E sigma→0 (E₀):  -113155.007026 eV

Our DFT code, spin-polarised r²SCAN, polymorph S17, seeded moments: opposed 2 (some lines and columns)
Crystal: 10 atoms, lattice volume = 306.284 Å³
Starting moments: Σ|m| = 10 μB on 10 of 10 sites
SCF iter   1: F=-113053.542187 eV  dr2=1.21e2  M=-0.481 μB ∫|m|=1.750 μB
SCF iter   2: F=-113131.853652 eV  dr2=2.61e1  M=0.651 μB ∫|m|=1.470 μB
SCF iter  22: F=-113154.991962 eV  dr2=1.28e-2  M=0.667 μB ∫|m|=0.691 μB
SCF iter  42: F=-113155.007222 eV  dr2=8.07e-10  M=0.666 μB ∫|m|=0.678 μB
SCF converged after 42 iterations
Magnetization: 0.6665 μB (90.3332 up, 89.6668 down)
Absolute magnetization: 0.6790 μB (∫|ρ↑−ρ↓|, with the PAW one-centre terms)
E sigma→0 (E₀):  -113155.007034 eV

Fixed total moments in r²SCAN, polymorph S17. The parallel start kept small moments, so its end isn't the state with M = 0
M (μB a cell)  E (eV)         above that end (meV a cell)
0.25           -113154.97491  32.12
0.5            -113154.99408  12.95
1.0            -113154.97485  32.18
2.0            -113154.83872  168.32
4.0            -113153.62758  1379.45

Our DFT code, spin-polarised r²SCAN, polymorph S24 (state S25), seeded moments: parallel (some lines and columns)
Crystal: 20 atoms, lattice volume = 605.345 Å³
Starting moments: Σ|m| = 20 μB on 20 of 20 sites
SCF iter   1: F=-226131.628569 eV  dr2=2.17e2  M=2.994 μB ∫|m|=3.820 μB
SCF iter   2: F=-226268.091294 eV  dr2=5.10e1  M=1.506 μB ∫|m|=2.063 μB
SCF iter  55: F=-226309.773737 eV  dr2=6.73e-5  M=0.241 μB ∫|m|=0.454 μB
SCF iter 109: F=-226309.773380 eV  dr2=1.08e-7  M=0.232 μB ∫|m|=0.417 μB
SCF converged after 109 iterations
Magnetization: 0.2321 μB (180.1160 up, 179.8840 down)
Absolute magnetization: 0.4179 μB (∫|ρ↑−ρ↓|, with the PAW one-centre terms)
E sigma→0 (E₀):  -226309.766576 eV

Our DFT code, spin-polarised r²SCAN, polymorph S24 (state S25), seeded moments: opposed 1 (some lines and columns)
Crystal: 20 atoms, lattice volume = 605.345 Å³
Starting moments: Σ|m| = 20 μB on 20 of 20 sites
SCF iter   1: F=-226120.100701 eV  dr2=2.29e2  M=-0.091 μB ∫|m|=2.978 μB
SCF iter   2: F=-226271.302619 eV  dr2=4.81e1  M=0.015 μB ∫|m|=2.036 μB
SCF iter  48: F=-226309.791859 eV  dr2=2.02e-2  M=-0.049 μB ∫|m|=0.955 μB
SCF iter  95: F=-226309.822987 eV  dr2=1.35e-7  M=-0.007 μB ∫|m|=1.003 μB
SCF converged after 95 iterations
Magnetization: -0.0067 μB (179.9967 up, 180.0033 down)
Absolute magnetization: 1.0098 μB (∫|ρ↑−ρ↓|, with the PAW one-centre terms)
E sigma→0 (E₀):  -226309.815082 eV

Our DFT code, spin-polarised r²SCAN, polymorph S24 (state S25), seeded moments: opposed 2 (some lines and columns)
Crystal: 20 atoms, lattice volume = 605.345 Å³
Starting moments: Σ|m| = 20 μB on 20 of 20 sites
SCF iter   1: F=-226119.796030 eV  dr2=2.29e2  M=0.824 μB ∫|m|=3.323 μB
SCF iter   2: F=-226236.865137 eV  dr2=7.36e1  M=1.093 μB ∫|m|=2.855 μB
SCF iter  46: F=-226309.774010 eV  dr2=2.09e-2  M=0.089 μB ∫|m|=1.356 μB
SCF iter  90: F=-226309.822987 eV  dr2=1.28e-7  M=-0.007 μB ∫|m|=1.003 μB
SCF converged after 90 iterations
Magnetization: -0.0068 μB (179.9966 up, 180.0034 down)
Absolute magnetization: 1.0094 μB (∫|ρ↑−ρ↓|, with the PAW one-centre terms)
E sigma→0 (E₀):  -226309.815080 eV

Our DFT code, spin-polarised r²SCAN, polymorph S24 (state S25), a start without moments: after the fixed-moment scan (some lines and columns)
Crystal: 20 atoms, lattice volume = 605.345 Å³
SCF iter   1: F=-226122.581068 eV  dr2=2.26e2  M=0.000 μB ∫|m|=0.000 μB
SCF iter   2: F=-226272.185411 eV  dr2=4.81e1  M=0.000 μB ∫|m|=0.000 μB
SCF iter  20: F=-226309.744704 eV  dr2=1.91e-2  M=0.000 μB ∫|m|=0.000 μB
SCF iter  38: F=-226309.766932 eV  dr2=6.77e-7  M=0.000 μB ∫|m|=0.000 μB
SCF converged after 38 iterations
Magnetization: 0.0000 μB (180.0000 up, 180.0000 down)
Absolute magnetization: 0.0000 μB (∫|ρ↑−ρ↓|)
E sigma→0 (E₀):  -226309.757879 eV

Fixed total moments in r²SCAN, polymorph S24 (state S25). The parallel start kept small moments, so its end isn't the state with M = 0
M (μB a cell)  E (eV)         above that end (meV a cell)
0.5            -226309.80724  -40.66
1.0            -226309.77233  -5.76
2.0            -226309.63303  133.55
4.0            -226309.39049  376.08
8.0            -226307.20974  2556.84
